# Thermal conductivity of the lattice: Ba5Mg4Br18, polymorph S5

The nominal charges in Ba5Mg4Br18 are Ba +2, Mg +2 and Br -1.

Thermal conductivity of the lattice of polymorph S5, from three-phonon and isotope scattering in the learned potential (phono3py, relaxation times, with the terms between branches)
| T (K) | Mean over directions (W/(m K)) | Share from coherence between branches |
| --- | --- | --- |
| 100 | 0.605 | 26% |
| 200 | 0.426 | 49% |
| 300 | 0.372 | 62% |
| 600 | 0.317 | 78% |
| 900 | 0.296 | 84% |

At 300 K, in W/(m K)
| Mean | Error bar | Along a | Along b | Along c | Mean with 30 nm grains |
| --- | --- | --- | --- | --- | --- |
| 0.37 | ±0.06 | 0.376 | 0.355 | 0.384 | 0.326 |

Sources of the error bar of S5, added in quadrature
| Source | Arithmetic | Change (W/(m K)) |
| --- | --- | --- |
| Mesh, carried on to an endless one | (0.372 − 0.334)/(∛(126/30) − 1) | 0.062 |
| Range of the constants | 0.336 − 0.334 | 0.002 |

Diffusivity κ/C and effusivity √(κC) of S5, from the mean conductivity and the harmonic heat capacity
| T (K) | κ (W/(m K)) | C (MJ/(m³ K)) | Diffusivity (mm²/s) | Effusivity (W √s/(m² K)) |
| --- | --- | --- | --- | --- |
| 100 | 0.605 | 1.04 | 0.579 | 790 |
| 300 | 0.372 | 1.28 | 0.290 | 690 |
| 600 | 0.317 | 1.31 | 0.241 | 650 |

The modes of S5 at 300 K, with medians weighted by the heat carried as particles
| Median frequency (THz) | Speed (km/s) | Lifetime (ps) | Mean free path (nm) |
| --- | --- | --- | --- |
| 0.6 | 1.26 | 8.5 | 13 |

Anharmonicity of S5
| T (K) | Width ÷ frequency, capped at 100%, mean by heat capacity | Heat capacity in overdamped modes | Anharmonic share of the rms force |
| --- | --- | --- | --- |
| 100 | 1.5% | 0.0% | 21% |
| 300 | 4.8% | 0.0% | 32% |
| 600 | 9.6% | 0.0% | 48% |

Limits and warnings
The bar is the mean's alone, and covers the mesh and the range of the third-order constants, but those constants weren't tested against DFT for S5. It doesn't cover the harmonic supercell's size, four-phonon scattering, the shift of frequencies with temperature or defects, which may matter more.
In S5 a coarser mesh changes the value at 300 K by −10%, so it isn't converged to better than that.
In S5 48% of the rms force at 600 K isn't harmonic, so its values at that temperature and above are rough.
No separate long-range electric term is added to the phonons, so the splitting of longitudinal from transverse optical modes is missing at Γ and rough near it.
The values are for a perfect crystal, and assume that the phase survives at each temperature.

Wall time and hardware
The test of anharmonicity, the third-order constants and phono3py's three runs, in the learned potential, for S5 (54 atoms in the cell): 3,404 s on one H100 and 20 CPU cores, both shared with up to five other calculations.




Further known sources of error: the mesh of k-points or wave vectors.